# Inelastic neutron scattering: Np4P3Cl7, polymorph S2

The nominal charges in Np4P3Cl7 are Np +4, P -3 and Cl -1.

Inelastic neutron scattering of polymorph S2: peaks of a powder's coherent one-phonon spectrum at 20 K, from PET-OMat's phonons, averaged over Q from 2 to 10 1/Å
A peak is a bin, 0.71 meV wide, that stands over three combined standard errors above the dip between it and any higher one. The search starts after the first bin that lies wholly above 0.1 THz, and at most the ten highest are listed. The spectrum is highest at 1.1 meV, with S = 1.0026 ±0.0769, but that bin doesn't pass this test, so the table omits it.
| Energy (meV) | THz | S (fm² per meV and atom) | Standard error of S over ten batches of directions |
| --- | --- | --- | --- |
| 6.8 | 1.64 | 0.4806 | ±0.0033 |
| 8.9 | 2.16 | 0.5950 | ±0.0074 |
| 14.6 | 3.54 | 0.1463 | ±0.0090 |
| 16.1 | 3.89 | 0.1983 | ±0.0021 |
| 19.6 | 4.75 | 0.3600 | ±0.0031 |
| 23.9 | 5.79 | 0.2651 | ±0.0060 |
| 27.5 | 6.65 | 0.1830 | ±0.0023 |
| 28.9 | 7.00 | 0.2453 | ±0.0020 |
| 47.5 | 11.49 | 0.0160 | ±0.0002 |
| 50.4 | 12.18 | 0.0215 | ±0.0008 |

Limits and warnings
The bars cover the sampling alone. Incoherent scattering, absorption, scattering by several phonons and the modes' widths are left out, as is which Q and E an instrument can reach.
For these phonons DFT's structure of S2 was relaxed afresh in PET-OMat, which changed it by −0.8% in volume and up to 0.39 Å in an atom's place. The phonons are those of the result, which can differ from the search's structure too.
With the force constants interpolated between the supercell's own wave vectors, S2 has imaginary modes down to 0.12i THz, which are left out of any sum that meets them. At q = (0, 0, 1/6) in the conventional cell's reciprocal axes, interpolation gives 0.12i THz, and a supercell that holds that wave vector gives 0.12i THz. So the potential has a weak instability there, and values that hang on the lowest modes are unsure.
No separate long-range electric term is added to the phonons, so the splitting of longitudinal from transverse optical modes is missing at Γ and rough near it.
The potential has no spins, and magnetic scattering is left out.

Potential
The potential here is PET-OMat (pet-omat-s v1.0.0), an open one that learned PBE and covers these elements. It has no spin–orbit coupling, and no bar covers that. Np is given a mass of 237.05, and the heat and damage of radioactive decay are left out.

Wall time and hardware
The phonons, the pair distributions and the neutron spectra together, in PET-OMat, for S2 (42 atoms in the cell): 191 s on 60 CPU cores, of which the potential used 32.
